# More states and competing phases in DFT: V2CrGeF20

DFT here is VASP in r²SCAN+rVV10.

V2GeF14, as DFT relaxed it:
P21/c; a 7.109, b 7.098, c 9.550, α 90.0, β 115.9, γ 90.0
V 4e 0.241 0.582 0.757
Ge 2b 0.500 0.500 0.500
F 4e 0.729 0.900 0.136
F 4e 0.451 0.715 0.378
F 4e 0.842 0.077 0.602
F 4e 0.536 0.550 0.151
F 4e 0.648 0.109 0.902
F 4e 0.100 0.726 0.158
F 4e 0.915 0.592 0.354
V has 6 F at 1.69–2.04 Å; Ge has 6 F at 1.73–1.85 Å.

The relaxation of V2GeF14 on the coarser k-mesh, printed by the script:
step   energy/eV  volume/Å³  force/(eV/Å)  pressure/GPa  cycles
   1  -265.29557    444.311        0.5452         1.649      11
   2  -265.29253    435.482         0.559         2.151      14
   3  -265.35959    439.686        0.0536         0.014      15
   4  -265.34613     433.51        0.2183        -0.388      17
   5  -265.37166    436.854        0.0168        -0.116      13
   6  -265.36673    432.618        0.0343          0.14      12
   7  -265.37098     434.53        0.0114        -0.062      13
   8  -265.36285    430.423        0.0172         0.262      15
   9  -265.36959    433.629         0.006         0.154      14

VASP's OSZICAR for V2GeF14, on the final 3×4×3 k-mesh:
       N       E                     dE             d eps       ncg     rms          rms(c)
DAV:   1    -0.267243522736E+03   -0.26724E+03   -0.66183E+00 11836   0.389E+01    0.110E+01
DAV:   2    -0.267315932674E+03   -0.72410E-01   -0.55667E+00 11892   0.487E+01    0.126E+01
DAV:   3    -0.265379525934E+03    0.19364E+01   -0.13816E+00 11828   0.321E+01    0.262E+00
DAV:   4    -0.265365643404E+03    0.13883E-01   -0.20292E-01 13340   0.477E+00    0.143E+00
DAV:   5    -0.265374177644E+03   -0.85342E-02   -0.28841E-02 13156   0.230E+00    0.713E-01
DAV:   6    -0.265368422644E+03    0.57550E-02   -0.77580E-03 12980   0.175E+00    0.346E-01
DAV:   7    -0.265366770656E+03    0.16520E-02   -0.39037E-03 12612   0.120E+00    0.216E-01
DAV:   8    -0.265366861994E+03   -0.91338E-04   -0.13723E-03 13108   0.279E-01    0.143E-01
DAV:   9    -0.265366834059E+03    0.27935E-04   -0.14310E-04 11076   0.171E-01    0.108E-01
DAV:  10    -0.265366845504E+03   -0.11445E-04   -0.82841E-05  8252   0.119E-01    0.564E-02
DAV:  11    -0.265366824363E+03    0.21141E-04   -0.24525E-05  5796   0.943E-02    0.253E-02
DAV:  12    -0.265366826782E+03   -0.24183E-05   -0.18298E-05  4660   0.456E-02
   1 F= -.26536683E+03 E0= -.26536683E+03  d E =-.289889E-14

CrF6, as DFT relaxed it:
P21/c; a 5.290, b 5.047, c 14.043, α 90.0, β 110.6, γ 90.0
Cr 4e 0.068 0.642 0.166
F 4e 0.499 0.056 0.046
F 4e 0.205 0.469 0.092
F 4e 0.745 0.545 0.105
F 4e 0.367 0.713 0.260
F 4e 0.051 0.927 0.099
F 4e 0.091 0.320 0.246
Cr has 6 F at 1.69–1.95 Å.

The relaxation of CrF6 on the coarser k-mesh, printed by the script:
step   energy/eV  volume/Å³  force/(eV/Å)  pressure/GPa  cycles
   1  -192.05446    366.897        0.2061         0.229      21
   2  -192.07205    359.607        0.2257         0.575      12
   3  -192.08382    351.615        0.0616         0.206      14
   4  -192.08504    351.142         0.051        -0.189      12
   5  -192.09011    352.468         0.018        -0.059      14
   6   -192.0921    351.318        0.1433        -0.101      14
   7  -192.09087    350.269        0.0542        -0.034      13
   8  -192.09213    349.502        0.0285         0.154      12
   9  -192.08872    352.403        0.2412        -0.121      13
  10  -192.09331    350.966        0.0103         0.118      12

VASP's OSZICAR for CrF6, on the final 5×5×2 k-mesh:
       N       E                     dE             d eps       ncg     rms          rms(c)
DAV:   1     0.650068452833E+04    0.65007E+04   -0.10785E+05 11544   0.214E+03
DAV:   2     0.118112048733E+04   -0.53196E+04   -0.50658E+04 14212   0.118E+03
DAV:   3    -0.103924136056E+03   -0.12850E+04   -0.11801E+04 19560   0.622E+02
DAV:   4    -0.326508080018E+03   -0.22258E+03   -0.20974E+03 20896   0.323E+02
DAV:   5    -0.353141087961E+03   -0.26633E+02   -0.24218E+02 20944   0.978E+01
DAV:   6    -0.356790898789E+03   -0.36498E+01   -0.35627E+01 20896   0.391E+01    0.757E+01
DAV:   7    -0.194390090161E+03    0.16240E+03   -0.49794E+01 19192   0.127E+02    0.436E+01
DAV:   8    -0.194923882597E+03   -0.53379E+00   -0.52203E+01 20416   0.472E+01    0.337E+01
DAV:   9    -0.192025744770E+03    0.28981E+01   -0.10301E+01 19776   0.480E+01    0.257E+01
DAV:  10    -0.193931202992E+03   -0.19055E+01   -0.35654E+00 19152   0.482E+01    0.241E+01
DAV:  11    -0.192096640996E+03    0.18346E+01   -0.43487E+00 19856   0.354E+01    0.512E+00
DAV:  12    -0.192096220794E+03    0.42020E-03   -0.92902E-01 20288   0.143E+01    0.377E+00
DAV:  13    -0.192109747409E+03   -0.13527E-01   -0.30726E-01 19744   0.657E+00    0.140E+00
DAV:  14    -0.192103134103E+03    0.66133E-02   -0.43414E-02 18664   0.294E+00    0.105E+00
DAV:  15    -0.192099156782E+03    0.39773E-02   -0.19784E-02 18768   0.141E+00    0.493E-01
DAV:  16    -0.192097292552E+03    0.18642E-02   -0.55589E-03 19400   0.108E+00    0.243E-01
DAV:  17    -0.192097344022E+03   -0.51470E-04   -0.23232E-03 20336   0.343E-01    0.952E-02
DAV:  18    -0.192097358514E+03   -0.14492E-04   -0.30580E-04 18928   0.217E-01    0.483E-02
DAV:  19    -0.192097367330E+03   -0.88164E-05   -0.88871E-05 14912   0.120E-01    0.212E-02
DAV:  20    -0.192097379678E+03   -0.12348E-04   -0.46861E-05 10080   0.742E-02    0.156E-02
DAV:  21    -0.192097381075E+03   -0.13969E-05   -0.13618E-05  8288   0.738E-02
   1 F= -.19209738E+03 E0= -.19209738E+03  d E =-.850931E-21  mag=     4.0004

VCrGeF14, as DFT relaxed it:
P-1; a 7.436, b 8.001, c 8.035, α 96.0, β 102.1, γ 105.8
V 2i 0.208 0.056 0.298
Cr 2i 0.782 0.444 0.199
Ge 1d 0.500 0.000 0.000
Ge 1h 0.500 0.500 0.500
F 2i 0.273 0.499 0.392
F 2i 0.727 0.004 0.113
F 2i 0.288 0.941 0.452
F 2i 0.576 0.506 0.294
F 2i 0.237 0.703 0.665
F 2i 0.949 0.386 0.109
F 2i 0.423 0.254 0.458
F 2i 0.576 0.245 0.034
F 2i 0.050 0.121 0.392
F 2i 0.707 0.557 0.048
F 2i 0.049 0.881 0.155
F 2i 0.948 0.617 0.341
F 2i 0.422 0.000 0.205
F 2i 0.771 0.795 0.841
V has 6 F at 1.69–2.02 Å; Cr has 6 F at 1.68–2.00 Å; Ge has 6 F at 1.73–1.86 Å.

The relaxation of VCrGeF14 on the coarser k-mesh, printed by the script:
step   energy/eV  volume/Å³  force/(eV/Å)  pressure/GPa  cycles
   1  -260.49932    450.276        0.6073          1.45      22
   2  -260.50982    441.327        0.6071         1.788      13
   3  -260.56136     444.06        0.0567        -0.125      15
   4  -260.56504    442.059        0.0633        -0.054      15
   5  -260.56928    443.063        0.0102         0.014      17

VASP's OSZICAR for VCrGeF14, on the final 4×3×3 k-mesh:
       N       E                     dE             d eps       ncg     rms          rms(c)
DAV:   1     0.847665873353E+04    0.84767E+04   -0.11860E+05 18108   0.338E+03
DAV:   2     0.217113629777E+04   -0.63055E+04   -0.58622E+04 15518   0.163E+03
DAV:   3     0.101922221192E+03   -0.20692E+04   -0.19157E+04 23608   0.715E+02
DAV:   4    -0.372190282207E+03   -0.47411E+03   -0.45090E+03 26556   0.390E+02
DAV:   5    -0.426221942914E+03   -0.54032E+02   -0.52499E+02 27048   0.153E+02
DAV:   6    -0.433611158963E+03   -0.73892E+01   -0.72627E+01 27040   0.490E+01    0.827E+01
DAV:   7    -0.267606601093E+03    0.16600E+03   -0.12363E+02 25288   0.104E+02    0.477E+01
DAV:   8    -0.261272545227E+03    0.63341E+01   -0.42746E+01 26480   0.783E+01    0.358E+01
DAV:   9    -0.260411068062E+03    0.86148E+00   -0.88368E+00 26008   0.468E+01    0.308E+01
DAV:  10    -0.262348403660E+03   -0.19373E+01   -0.49059E+00 26936   0.409E+01    0.187E+01
DAV:  11    -0.260754172791E+03    0.15942E+01   -0.34531E+00 24072   0.404E+01    0.700E+00
DAV:  12    -0.260711685668E+03    0.42487E-01   -0.77541E-01 26776   0.875E+00    0.428E+00
DAV:  13    -0.260608258383E+03    0.10343E+00   -0.27025E-01 25576   0.926E+00    0.213E+00
DAV:  14    -0.260580718946E+03    0.27539E-01   -0.13424E-01 27040   0.402E+00    0.129E+00
DAV:  15    -0.260569950583E+03    0.10768E-01   -0.16426E-02 26920   0.174E+00    0.739E-01
DAV:  16    -0.260569622893E+03    0.32769E-03   -0.80007E-03 23776   0.949E-01    0.322E-01
DAV:  17    -0.260569482489E+03    0.14040E-03   -0.21301E-03 23144   0.804E-01    0.180E-01
DAV:  18    -0.260569579030E+03   -0.96541E-04   -0.15180E-03 26952   0.226E-01    0.140E-01
DAV:  19    -0.260569542568E+03    0.36461E-04   -0.17390E-04 20576   0.149E-01    0.665E-02
DAV:  20    -0.260569552754E+03   -0.10185E-04   -0.79081E-05 16696   0.748E-02
   1 F= -.26056955E+03 E0= -.26056955E+03  d E =-.487271E-30  mag=     2.0017

Cr2GeF14, as DFT relaxed it:
P-1; a 5.383, b 5.917, c 7.430, α 92.7, β 111.1, γ 90.2
Cr 2i 0.642 0.244 0.285
Ge 1a 0.000 0.000 0.000
F 2i 0.112 0.892 0.227
F 2i 0.795 0.208 0.076
F 2i 0.494 0.276 0.451
F 2i 0.281 0.211 0.078
F 2i 0.609 0.511 0.211
F 2i 0.956 0.274 0.450
F 2i 0.630 0.959 0.264
Cr has 6 F at 1.69–2.00 Å; Ge has 6 F at 1.73–1.86 Å.

The relaxation of Cr2GeF14 on the coarser k-mesh, printed by the script:
step   energy/eV  volume/Å³  force/(eV/Å)  pressure/GPa  cycles
   1   -127.8692    224.575        0.5925         1.311      23
   2  -127.87606    220.112        0.5925         1.618      12
   3  -127.89409    218.163        0.1003        -0.036      15
   4  -127.89389    222.622        0.2109         -0.69      16
   5  -127.90176    219.773        0.0413          0.22      15
   6  -127.90116    220.842        0.0629         0.134      15
   7   -127.9031    221.284        0.0137        -0.089      13
   8  -127.90354    220.442        0.0161        -0.026      13

VASP's OSZICAR for Cr2GeF14, on the final 5×4×4 k-mesh:
       N       E                     dE             d eps       ncg     rms          rms(c)
DAV:   1     0.368717906251E+04    0.36872E+04   -0.68791E+04 20864   0.330E+03
DAV:   2     0.755097329527E+03   -0.29321E+04   -0.27405E+04 20196   0.157E+03
DAV:   3    -0.839649369866E+02   -0.83906E+03   -0.78613E+03 28500   0.647E+02
DAV:   4    -0.205622811532E+03   -0.12166E+03   -0.11893E+03 29920   0.277E+02
DAV:   5    -0.214258890724E+03   -0.86361E+01   -0.83774E+01 28776   0.785E+01
DAV:   6    -0.215622336446E+03   -0.13634E+01   -0.13576E+01 30656   0.249E+01    0.623E+01
DAV:   7    -0.128376784821E+03    0.87246E+02   -0.11040E+02 27424   0.113E+02    0.344E+01
DAV:   8    -0.128069380421E+03    0.30740E+00   -0.14094E+01 30824   0.632E+01    0.271E+01
DAV:   9    -0.128120669686E+03   -0.51289E-01   -0.26083E+00 29456   0.464E+01    0.229E+01
DAV:  10    -0.127880861896E+03    0.23981E+00   -0.33645E+00 30568   0.404E+01    0.528E+00
DAV:  11    -0.127885782944E+03   -0.49210E-02   -0.81260E-01 30096   0.188E+01    0.608E+00
DAV:  12    -0.127898722304E+03   -0.12939E-01   -0.11007E-01 29248   0.290E+00    0.392E+00
DAV:  13    -0.127904215126E+03   -0.54928E-02   -0.15604E-02 28840   0.185E+00    0.235E+00
DAV:  14    -0.127904135891E+03    0.79235E-04   -0.10177E-02 29680   0.134E+00    0.112E+00
DAV:  15    -0.127903333078E+03    0.80281E-03   -0.36041E-03 29760   0.895E-01    0.451E-01
DAV:  16    -0.127903414060E+03   -0.80982E-04   -0.12913E-03 30200   0.368E-01    0.184E-01
DAV:  17    -0.127903423754E+03   -0.96946E-05   -0.25254E-04 28520   0.244E-01    0.122E-01
DAV:  18    -0.127903430993E+03   -0.72390E-05   -0.69673E-05 25936   0.993E-02    0.849E-02
DAV:  19    -0.127903430971E+03    0.22734E-07   -0.68473E-06 11560   0.533E-02
   1 F= -.12790343E+03 E0= -.12790343E+03  d E =-.217626E-71  mag=     2.0000

V4GeF24, as DFT relaxed it:
P1; a 4.745, b 5.237, c 14.545, α 93.4, β 91.4, γ 90.8
V 0.004 0.704 0.160
V 0.022 0.136 0.904
V 0.522 0.980 0.338
V 0.971 0.580 0.567
Ge 0.499 0.856 0.736
F 0.290 0.794 0.625
F 0.795 0.662 0.687
F 0.357 0.587 0.779
F 0.207 0.776 0.279
F 0.821 0.145 0.373
F 0.364 0.228 0.285
F 0.308 0.311 0.943
F 0.152 0.843 0.933
F 0.867 0.371 0.844
F 0.281 0.531 0.121
F 0.821 0.176 0.999
F 0.795 0.673 0.063
F 0.639 0.125 0.692
F 0.709 0.916 0.845
F 0.206 0.052 0.785
F 0.705 0.907 0.220
F 0.852 0.454 0.215
F 0.143 0.998 0.135
F 0.851 0.879 0.541
F 0.344 0.023 0.438
F 0.642 0.680 0.364
F 0.674 0.414 0.533
F 0.152 0.537 0.468
F 0.133 0.342 0.623
V has 6 F at 1.69–2.01 Å; Ge has 6 F at 1.71–1.88 Å.

The relaxation of V4GeF24 on the coarser k-mesh, printed by the script:
step   energy/eV  volume/Å³  force/(eV/Å)  pressure/GPa  cycles
   1  -227.71645    372.134        0.6206         1.533      13
   2  -227.72842    364.741        0.6307         1.886      13
   3  -227.76327    359.086        0.1322        -0.082      13
   4  -227.76005    363.992        0.1878        -0.507      14
   5  -227.76462    364.372          0.07         -0.06      15
   6  -227.77242    360.122        0.0949         0.225      14
   7  -227.76741    358.243        0.1557        -0.055      13
   8  -227.77694    360.708        0.0471         0.007      14
   9  -227.77648    360.706         0.052        -0.003      14
  10  -227.77844    360.686        0.0363         0.066      16

VASP's OSZICAR for V4GeF24, on the final 5×5×2 k-mesh:
       N       E                     dE             d eps       ncg     rms          rms(c)
DAV:   1    -0.235475552714E+03   -0.23548E+03   -0.11369E+01 14368   0.767E+01    0.181E+01
DAV:   2    -0.231713536847E+03    0.37620E+01   -0.15393E+01 14456   0.789E+01    0.190E+01
DAV:   3    -0.228091361846E+03    0.36222E+01   -0.38635E+00 13632   0.594E+01    0.429E+00
DAV:   4    -0.227796496468E+03    0.29487E+00   -0.67798E-01 15376   0.994E+00    0.169E+00
DAV:   5    -0.227783145805E+03    0.13351E-01   -0.10549E-01 15281   0.466E+00    0.101E+00
DAV:   6    -0.227784442644E+03   -0.12968E-02   -0.26677E-02 15248   0.300E+00    0.797E-01
DAV:   7    -0.227779630473E+03    0.48122E-02   -0.96122E-03 14897   0.179E+00    0.458E-01
DAV:   8    -0.227779678346E+03   -0.47873E-04   -0.38524E-03 15112   0.902E-01    0.234E-01
DAV:   9    -0.227778896461E+03    0.78189E-03   -0.12790E-03 14872   0.707E-01    0.484E-02
DAV:  10    -0.227778899340E+03   -0.28790E-05   -0.35720E-04 15088   0.200E-01    0.335E-02
DAV:  11    -0.227778862333E+03    0.37006E-04   -0.14197E-05  7608   0.128E-01    0.229E-02
DAV:  12    -0.227778817423E+03    0.44911E-04   -0.24362E-05  7568   0.196E-01    0.133E-02
DAV:  13    -0.227778833777E+03   -0.16354E-04   -0.20615E-04 12360   0.796E-02    0.145E-02
DAV:  14    -0.227778835242E+03   -0.14652E-05   -0.39132E-06  5096   0.321E-02
   1 F= -.22777884E+03 E0= -.22777884E+03  d E =-.452454E-39

VGeF9, as DFT relaxed it:
P-1; a 6.846, b 7.051, c 7.157, α 75.7, β 76.3, γ 61.0
V 2i 0.345 0.250 0.687
Ge 1e 0.500 0.500 0.000
Ge 1a 0.000 0.000 0.000
F 2i 0.736 0.844 0.463
F 2i 0.445 0.711 0.467
F 2i 0.112 0.202 0.900
F 2i 0.134 0.515 0.662
F 2i 0.517 0.998 0.805
F 2i 0.399 0.354 0.898
F 2i 0.270 0.771 0.900
F 2i 0.899 0.054 0.785
F 2i 0.674 0.515 0.786
V has 6 F at 1.69–2.02 Å; Ge has 6 F at 1.72–1.89 Å.

The relaxation of VGeF9 on the coarser k-mesh, printed by the script:
step   energy/eV  volume/Å³  force/(eV/Å)  pressure/GPa  cycles
   1  -169.98046    295.985        0.6204          2.05      13
   2  -169.98981    290.101        0.6319          2.33      13
   3  -170.03988    290.308        0.0799        -0.009      26
   4  -170.03836    293.925         0.121        -0.547      12
   5  -170.04854    291.647        0.0333         0.011      13
   6  -170.04871     289.07        0.0527          0.19      11
   7  -170.05176     289.97        0.0249         0.003      13

VASP's OSZICAR for VGeF9, on the final 4×4×4 k-mesh:
       N       E                     dE             d eps       ncg     rms          rms(c)
DAV:   1    -0.170302242115E+03   -0.17030E+03   -0.36696E+00 14316   0.273E+01    0.416E+00
DAV:   2    -0.170302227648E+03    0.14467E-04   -0.10155E+00 15744   0.230E+01    0.463E+00
DAV:   3    -0.170053974145E+03    0.24825E+00   -0.27543E-01 16288   0.129E+01    0.129E+00
DAV:   4    -0.170051865063E+03    0.21091E-02   -0.53667E-02 15840   0.216E+00    0.783E-01
DAV:   5    -0.170052022414E+03   -0.15735E-03   -0.57460E-03 14035   0.113E+00    0.244E-01
DAV:   6    -0.170052246460E+03   -0.22405E-03   -0.16748E-03 16424   0.439E-01    0.755E-02
DAV:   7    -0.170052243089E+03    0.33708E-05   -0.23624E-04 14123   0.258E-01    0.293E-02
DAV:   8    -0.170052266819E+03   -0.23730E-04   -0.14638E-04 13888   0.869E-02    0.300E-02
DAV:   9    -0.170052270657E+03   -0.38382E-05   -0.10539E-05  6758   0.594E-02
   1 F= -.17005227E+03 E0= -.17005227E+03  d E =-.283144E-44

VF5, as DFT relaxed it:
P21/c; a 5.235, b 4.761, c 11.890, α 90.0, β 99.4, γ 90.0
V 4e 0.335 0.218 0.141
F 4e 0.372 0.899 0.892
F 4e 0.165 0.921 0.099
F 4e 0.256 0.402 0.017
F 4e 0.548 0.967 0.712
F 4e 0.899 0.866 0.292
V has 6 F at 1.70–1.97 Å.

The relaxation of VF5 on the coarser k-mesh, printed by the script:
step   energy/eV  volume/Å³  force/(eV/Å)  pressure/GPa  cycles
   1   -190.3151    299.579        0.2845         1.128      11
   2  -190.32448    293.627        0.2926         1.392      11
   3  -190.34077    290.402        0.0424         0.184      12
   4  -190.34022    292.823         0.069        -0.338      12
   5  -190.34401    292.332        0.0094        -0.058      13

VASP's OSZICAR for VF5, on the final 5×5×2 k-mesh:
       N       E                     dE             d eps       ncg     rms          rms(c)
DAV:   1    -0.190430672387E+03   -0.19043E+03   -0.37521E+00  7648   0.205E+01    0.262E+00
DAV:   2    -0.190463584514E+03   -0.32912E-01   -0.61434E-01  8408   0.171E+01    0.298E+00
DAV:   3    -0.190347559546E+03    0.11602E+00   -0.11008E-01  8672   0.903E+00    0.711E-01
DAV:   4    -0.190346150796E+03    0.14087E-02   -0.15861E-02  9008   0.129E+00    0.389E-01
DAV:   5    -0.190345722999E+03    0.42780E-03   -0.47758E-03  8872   0.576E-01    0.123E-01
DAV:   6    -0.190345699862E+03    0.23137E-04   -0.37088E-04  8816   0.238E-01    0.520E-02
DAV:   7    -0.190345694314E+03    0.55474E-05   -0.20515E-04  8160   0.125E-01    0.189E-02
DAV:   8    -0.190345690849E+03    0.34649E-05   -0.18694E-05  3488   0.719E-02
   1 F= -.19034569E+03 E0= -.19034569E+03  d E =-.236758E-49
